# Phonons of F2-1 in DFT: Er3Al4O4F13

Calculated with VASP (r²SCAN+rVV10) and phonopy.

## The displacements

| Run | Atom | Displacement (Å) | Energy above the undisplaced cell (meV) | Restoring force over displacement (eV/Å²) | Electronic steps |
| --- | --- | --- | --- | --- | --- |
| 1 | O 1 | −0.0049 0.0121 0.0151 | 3.11 | 15.360 | 9 |
| 2 | O 1 | −0.0137 0.0017 −0.0145 | 3.71 | 17.908 | 9 |
| 3 | O 1 | −0.0034 −0.0142 0.0137 | 3.89 | 19.290 | 9 |
| 4 | O 5 | −0.0049 0.0121 0.0151 | 7.30 | 37.506 | 9 |
| 5 | O 5 | −0.0137 0.0017 −0.0145 | 4.14 | 20.096 | 9 |
| 6 | O 5 | −0.0034 −0.0142 0.0137 | 2.26 | 11.956 | 9 |
| 7 | O 9 | −0.0049 0.0121 0.0151 | 5.12 | 26.077 | 9 |
| 8 | O 9 | −0.0137 0.0017 −0.0145 | 5.00 | 24.960 | 9 |
| 9 | O 9 | −0.0034 −0.0142 0.0137 | 4.75 | 24.163 | 9 |
| 10 | O 13 | −0.0049 0.0121 0.0151 | 3.60 | 18.582 | 9 |
| 11 | O 13 | −0.0137 0.0017 −0.0145 | 4.09 | 20.655 | 9 |
| 12 | O 13 | −0.0034 −0.0142 0.0137 | 4.85 | 24.417 | 9 |
| 13 | F 17 | −0.0049 0.0121 0.0151 | 1.26 | 6.230 | 9 |
| 14 | F 17 | −0.0137 0.0017 −0.0145 | 1.64 | 7.613 | 9 |
| 15 | F 17 | −0.0034 −0.0142 0.0137 | 2.36 | 11.583 | 9 |
| 16 | F 21 | −0.0049 0.0121 0.0151 | 1.00 | 4.416 | 9 |
| 17 | F 21 | −0.0137 0.0017 −0.0145 | 0.97 | 4.841 | 9 |
| 18 | F 21 | −0.0034 −0.0142 0.0137 | 2.49 | 13.539 | 11 |
| 19 | F 25 | −0.0049 0.0121 0.0151 | 2.04 | 9.940 | 40 |
| 20 | F 25 | −0.0137 0.0017 −0.0145 | 0.76 | 3.990 | 9 |
| 21 | F 25 | −0.0034 −0.0142 0.0137 | 0.98 | 4.828 | 10 |
| 22 | F 29 | −0.0049 0.0121 0.0151 | 1.69 | 8.929 | 9 |
| 23 | F 29 | −0.0137 0.0017 −0.0145 | 1.20 | 6.376 | 9 |
| 24 | F 29 | −0.0034 −0.0142 0.0137 | 1.85 | 8.632 | 9 |
| 25 | F 33 | −0.0049 0.0121 0.0151 | 1.75 | 8.908 | 9 |
| 26 | F 33 | −0.0137 0.0017 −0.0145 | 2.20 | 10.305 | 9 |
| 27 | F 33 | −0.0034 −0.0142 0.0137 | 2.02 | 10.673 | 9 |
| 28 | F 37 | −0.0049 0.0121 0.0151 | 1.30 | 6.182 | 9 |
| 29 | F 37 | −0.0137 0.0017 −0.0145 | 2.34 | 12.516 | 9 |
| 30 | F 37 | −0.0034 −0.0142 0.0137 | 2.41 | 11.423 | 9 |
| 31 | F 41 | −0.0049 0.0121 0.0151 | 2.76 | 13.642 | 9 |
| 32 | F 41 | −0.0137 0.0017 −0.0145 | 1.97 | 10.530 | 11 |
| 33 | F 41 | −0.0034 −0.0142 0.0137 | 2.41 | 11.119 | 9 |
| 34 | F 45 | −0.0049 0.0121 0.0151 | 1.62 | 7.899 | 9 |
| 35 | F 45 | −0.0137 0.0017 −0.0145 | 2.24 | 11.152 | 9 |
| 36 | F 45 | −0.0034 −0.0142 0.0137 | 1.37 | 7.032 | 9 |
| 37 | F 49 | −0.0049 0.0121 0.0151 | 2.30 | 11.571 | 9 |
| 38 | F 49 | −0.0137 0.0017 −0.0145 | 1.05 | 5.622 | 10 |
| 39 | F 49 | −0.0034 −0.0142 0.0137 | 1.78 | 8.365 | 9 |
| 40 | F 53 | −0.0049 0.0121 0.0151 | 2.35 | 11.797 | 9 |
| 41 | F 53 | −0.0137 0.0017 −0.0145 | 1.12 | 5.498 | 9 |
| 42 | F 53 | −0.0034 −0.0142 0.0137 | 1.28 | 6.507 | 40 |
| 43 | F 57 | −0.0049 0.0121 0.0151 | 1.33 | 6.875 | 9 |
| 44 | F 57 | −0.0137 0.0017 −0.0145 | 2.62 | 13.005 | 9 |
| 45 | F 57 | −0.0034 −0.0142 0.0137 | 1.20 | 5.702 | 9 |
| 46 | F 61 | −0.0049 0.0121 0.0151 | 1.03 | 5.061 | 9 |
| 47 | F 61 | −0.0137 0.0017 −0.0145 | 1.16 | 6.349 | 9 |
| 48 | F 61 | −0.0034 −0.0142 0.0137 | 3.11 | 15.626 | 9 |
| 49 | F 65 | −0.0049 0.0121 0.0151 | 1.62 | 7.962 | 9 |
| 50 | F 65 | −0.0137 0.0017 −0.0145 | 1.89 | 9.493 | 9 |
| 51 | F 65 | −0.0034 −0.0142 0.0137 | 1.65 | 7.931 | 9 |
| 52 | Al 69 | −0.0049 0.0121 0.0151 | 4.67 | 22.817 | 9 |
| 53 | Al 69 | −0.0137 0.0017 −0.0145 | 4.34 | 21.585 | 40 |
| 54 | Al 69 | −0.0034 −0.0142 0.0137 | 5.29 | 26.291 | 9 |
| 55 | Al 73 | −0.0049 0.0121 0.0151 | 4.35 | 21.987 | 9 |
| 56 | Al 73 | −0.0137 0.0017 −0.0145 | 5.37 | 26.593 | 9 |
| 57 | Al 73 | −0.0034 −0.0142 0.0137 | 5.09 | 25.282 | 9 |
| 58 | Al 77 | −0.0049 0.0121 0.0151 | 5.80 | 28.833 | 10 |
| 59 | Al 77 | −0.0137 0.0017 −0.0145 | 3.94 | 19.910 | 9 |
| 60 | Al 77 | −0.0034 −0.0142 0.0137 | 4.80 | 23.888 | 9 |
| 61 | Al 81 | −0.0049 0.0121 0.0151 | 7.81 | 38.559 | 9 |
| 62 | Al 81 | −0.0137 0.0017 −0.0145 | 4.55 | 22.816 | 9 |
| 63 | Al 81 | −0.0034 −0.0142 0.0137 | 6.66 | 33.204 | 9 |
| 64 | Er 85 | −0.0049 0.0121 0.0151 | 3.43 | 17.356 | 9 |
| 65 | Er 85 | −0.0137 0.0017 −0.0145 | 3.02 | 14.944 | 9 |
| 66 | Er 85 | −0.0034 −0.0142 0.0137 | 4.25 | 21.475 | 9 |
| 67 | Er 89 | −0.0049 0.0121 0.0151 | 2.77 | 14.426 | 11 |
| 68 | Er 89 | −0.0137 0.0017 −0.0145 | 3.08 | 14.849 | 9 |
| 69 | Er 89 | −0.0034 −0.0142 0.0137 | 3.24 | 16.454 | 9 |
| 70 | Er 93 | −0.0049 0.0121 0.0151 | 3.52 | 17.127 | 9 |
| 71 | Er 93 | −0.0137 0.0017 −0.0145 | 3.07 | 15.588 | 10 |
| 72 | Er 93 | −0.0034 −0.0142 0.0137 | 3.07 | 15.491 | 9 |
| 73 | O 1 | 0.0049 −0.0121 −0.0151 | 3.14 | 15.888 | 9 |
| 74 | O 1 | 0.0137 −0.0017 0.0145 | 3.60 | 18.559 | 10 |
| 75 | O 1 | 0.0034 0.0142 −0.0137 | 3.72 | 18.746 | 9 |
| 76 | O 5 | 0.0049 −0.0121 −0.0151 | 7.33 | 35.686 | 9 |
| 77 | O 5 | 0.0137 −0.0017 0.0145 | 3.75 | 19.308 | 9 |
| 78 | O 5 | 0.0034 0.0142 −0.0137 | 2.60 | 12.289 | 10 |
| 79 | O 9 | 0.0049 −0.0121 −0.0151 | 5.12 | 25.087 | 9 |
| 80 | O 9 | 0.0137 −0.0017 0.0145 | 4.68 | 23.420 | 9 |
| 81 | O 9 | 0.0034 0.0142 −0.0137 | 4.98 | 24.414 | 9 |
| 82 | O 13 | 0.0049 −0.0121 −0.0151 | 3.74 | 18.102 | 9 |
| 83 | O 13 | 0.0137 −0.0017 0.0145 | 4.05 | 20.001 | 9 |
| 84 | O 13 | 0.0034 0.0142 −0.0137 | 5.19 | 25.759 | 9 |
| 85 | F 17 | 0.0049 −0.0121 −0.0151 | 1.27 | 6.340 | 9 |
| 86 | F 17 | 0.0137 −0.0017 0.0145 | 1.40 | 7.508 | 9 |
| 87 | F 17 | 0.0034 0.0142 −0.0137 | 2.31 | 11.656 | 9 |
| 88 | F 21 | 0.0049 −0.0121 −0.0151 | 0.75 | 4.369 | 9 |
| 89 | F 21 | 0.0137 −0.0017 0.0145 | 0.99 | 5.010 | 9 |
| 90 | F 21 | 0.0034 0.0142 −0.0137 | 2.76 | 12.693 | 10 |
| 91 | F 25 | 0.0049 −0.0121 −0.0151 | 1.97 | 10.271 | 40 |
| 92 | F 25 | 0.0137 −0.0017 0.0145 | 0.83 | 3.971 | 9 |
| 93 | F 25 | 0.0034 0.0142 −0.0137 | 1.04 | 5.171 | 9 |
| 94 | F 29 | 0.0049 −0.0121 −0.0151 | 1.85 | 8.781 | 10 |
| 95 | F 29 | 0.0137 −0.0017 0.0145 | 1.32 | 6.209 | 9 |
| 96 | F 29 | 0.0034 0.0142 −0.0137 | 1.62 | 8.693 | 9 |
| 97 | F 33 | 0.0049 −0.0121 −0.0151 | 1.72 | 8.430 | 9 |
| 98 | F 33 | 0.0137 −0.0017 0.0145 | 2.00 | 10.698 | 10 |
| 99 | F 33 | 0.0034 0.0142 −0.0137 | 2.18 | 10.356 | 9 |
| 100 | F 37 | 0.0049 −0.0121 −0.0151 | 1.21 | 6.278 | 12 |
| 101 | F 37 | 0.0137 −0.0017 0.0145 | 2.50 | 11.716 | 9 |
| 102 | F 37 | 0.0034 0.0142 −0.0137 | 2.29 | 12.109 | 9 |
| 103 | F 41 | 0.0049 −0.0121 −0.0151 | 2.73 | 13.900 | 9 |
| 104 | F 41 | 0.0137 −0.0017 0.0145 | 2.27 | 10.604 | 9 |
| 105 | F 41 | 0.0034 0.0142 −0.0137 | 2.13 | 11.505 | 10 |
| 106 | F 45 | 0.0049 −0.0121 −0.0151 | 1.59 | 8.156 | 9 |
| 107 | F 45 | 0.0137 −0.0017 0.0145 | 2.29 | 11.480 | 9 |
| 108 | F 45 | 0.0034 0.0142 −0.0137 | 1.40 | 6.824 | 9 |
| 109 | F 49 | 0.0049 −0.0121 −0.0151 | 2.27 | 11.527 | 9 |
| 110 | F 49 | 0.0137 −0.0017 0.0145 | 1.20 | 5.672 | 9 |
| 111 | F 49 | 0.0034 0.0142 −0.0137 | 1.49 | 7.912 | 9 |
| 112 | F 53 | 0.0049 −0.0121 −0.0151 | 2.25 | 11.292 | 9 |
| 113 | F 53 | 0.0137 −0.0017 0.0145 | 1.10 | 5.550 | 9 |
| 114 | F 53 | 0.0034 0.0142 −0.0137 | 1.34 | 6.551 | 40 |
| 115 | F 57 | 0.0049 −0.0121 −0.0151 | 1.42 | 6.919 | 9 |
| 116 | F 57 | 0.0137 −0.0017 0.0145 | 2.56 | 13.084 | 9 |
| 117 | F 57 | 0.0034 0.0142 −0.0137 | 1.08 | 5.702 | 9 |
| 118 | F 61 | 0.0049 −0.0121 −0.0151 | 1.02 | 5.124 | 9 |
| 119 | F 61 | 0.0137 −0.0017 0.0145 | 1.39 | 6.421 | 9 |
| 120 | F 61 | 0.0034 0.0142 −0.0137 | 3.16 | 15.619 | 9 |
| 121 | F 65 | 0.0049 −0.0121 −0.0151 | 1.53 | 7.751 | 10 |
| 122 | F 65 | 0.0137 −0.0017 0.0145 | 1.87 | 9.319 | 9 |
| 123 | F 65 | 0.0034 0.0142 −0.0137 | 1.52 | 7.896 | 9 |
| 124 | Al 69 | 0.0049 −0.0121 −0.0151 | 4.48 | 22.964 | 9 |
| 125 | Al 69 | 0.0137 −0.0017 0.0145 | 4.31 | 21.653 | 40 |
| 126 | Al 69 | 0.0034 0.0142 −0.0137 | 5.24 | 26.360 | 9 |
| 127 | Al 73 | 0.0049 −0.0121 −0.0151 | 4.45 | 22.028 | 9 |
| 128 | Al 73 | 0.0137 −0.0017 0.0145 | 5.44 | 27.490 | 9 |
| 129 | Al 73 | 0.0034 0.0142 −0.0137 | 4.98 | 25.055 | 9 |
| 130 | Al 77 | 0.0049 −0.0121 −0.0151 | 5.87 | 29.453 | 9 |
| 131 | Al 77 | 0.0137 −0.0017 0.0145 | 4.07 | 20.116 | 9 |
| 132 | Al 77 | 0.0034 0.0142 −0.0137 | 4.71 | 23.690 | 9 |
| 133 | Al 81 | 0.0049 −0.0121 −0.0151 | 8.00 | 40.589 | 9 |
| 134 | Al 81 | 0.0137 −0.0017 0.0145 | 4.70 | 23.425 | 9 |
| 135 | Al 81 | 0.0034 0.0142 −0.0137 | 6.46 | 32.409 | 9 |
| 136 | Er 85 | 0.0049 −0.0121 −0.0151 | 3.50 | 17.358 | 9 |
| 137 | Er 85 | 0.0137 −0.0017 0.0145 | 3.10 | 15.656 | 9 |
| 138 | Er 85 | 0.0034 0.0142 −0.0137 | 4.34 | 21.215 | 9 |
| 139 | Er 89 | 0.0049 −0.0121 −0.0151 | 2.95 | 14.109 | 9 |
| 140 | Er 89 | 0.0137 −0.0017 0.0145 | 2.89 | 15.053 | 10 |
| 141 | Er 89 | 0.0034 0.0142 −0.0137 | 3.37 | 16.412 | 9 |
| 142 | Er 93 | 0.0049 −0.0121 −0.0151 | 3.36 | 17.449 | 9 |
| 143 | Er 93 | 0.0137 −0.0017 0.0145 | 3.12 | 15.274 | 9 |
| 144 | Er 93 | 0.0034 0.0142 −0.0137 | 3.17 | 15.755 | 10 |

## The run that the report quotes

```
DAV:   3    -0.113135913610E+04    0.11405E-01   -0.74264E-01  1488   0.350E+00    0.233E+00
DAV:   4    -0.113133228788E+04    0.26848E-01   -0.12740E-01  1504   0.202E+00    0.132E+00
DAV:   5    -0.113133226176E+04    0.26119E-04   -0.19533E-02  1544   0.635E-01    0.428E-01
DAV:   6    -0.113133195234E+04    0.30941E-03   -0.28705E-03  1568   0.182E-01    0.224E-01
DAV:   7    -0.113133203457E+04   -0.82227E-04   -0.38965E-04  1584   0.779E-02    0.122E-01
DAV:   8    -0.113133198102E+04    0.53551E-04   -0.29898E-04  1424   0.863E-02    0.269E-02
DAV:   9    -0.113133198283E+04   -0.18138E-05   -0.21405E-05   960   0.234E-02
   1 F= -.11313320E+04 E0= -.11313320E+04  d E =-.735734E-16
```

```
  FREE ENERGIE OF THE ION-ELECTRON SYSTEM (eV)
  ---------------------------------------------------
  free  energy   TOTEN  =     -1131.33198283 eV

  energy  without entropy=    -1131.33198283  energy(sigma->0) =    -1131.33198283
 POSITION                                       TOTAL-FORCE (eV/Angst)
 -----------------------------------------------------------------------------------
     -7.28039      4.04340     -0.46719         0.144707     -0.073409     -0.102635
     -4.42667     -4.07039      7.36912         0.013010     -0.004773     -0.004616
     -7.00389     -3.16343     -0.46416         0.008294      0.001936     -0.000318
     -4.70317      3.13645      7.36609         0.005471      0.003646     -0.001714
     -7.54459     -5.55686      5.24285         0.063377     -0.221782     -0.336177
     -2.71598     -5.55279      5.22339        -0.004218      0.001821      0.009057
     -7.82108      1.64997      5.23982        -0.000993      0.002778      0.012092
     -2.99247      1.65404      5.22036         0.001360     -0.002364      0.008171
     -8.81545      0.61460     -1.22420         0.001599     -0.002217     -0.000971
     -3.98684      0.61867     -1.24366        -0.013624      0.016761     -0.008851
    -11.06684     -0.29642      6.62855        -0.009921      0.007995      0.005530
     -6.23823     -0.29235      6.60909        -0.000802      0.002798      0.002818
     -7.75456      1.54987      8.16654        -0.008056      0.005314      0.005125
     -2.92595      1.55394      8.14708        -0.010938      0.000617      0.002597
     -5.50317      2.46090      0.31380         0.008839     -0.010627     -0.086503
     -2.64945     -5.65289      8.15011        -0.005199      0.000880      0.004432
     -8.41524     -0.99877      5.14189         0.005025      0.000723     -0.002765
     -3.58663     -0.99469      5.12243         0.005542     -0.000430      0.000211
     -6.16385     -0.08774     -2.71085         0.009375      0.012768      0.003759
     -5.83802     -1.90572     12.97517         0.001149      0.000023      0.003355
     -6.91509     -3.20126      6.41485        -0.016398     -0.085061     -0.011562
     -2.08648     -3.19719      6.39539         0.003202     -0.008623      0.000905
     -4.66371     -2.29023     -1.43789         0.002181     -0.006591      0.001471
     -2.36298      4.00965      6.39236        -0.007464     -0.008449     -0.000889
     -9.14337     -3.26354      4.48697         0.005912     -0.014760     -0.009615
     -4.31476     -3.25947      4.46751        -0.001652     -0.002908     -0.003556
     -6.89199     -2.35252     -3.36577        -0.001895      0.003049      0.000036
     -4.59126      3.94736      4.46448        -0.001869      0.000174     -0.000031
     -8.56305     -0.84813      0.81400        -0.002004      0.004990     -0.000021
     -3.73444     -0.84406      0.79454        -0.002716      0.007169     -0.002201
     -8.83954      6.35870      0.81097        -0.007631      0.010956      0.006856
     -5.98582     -1.75509      8.64728        -0.000849      0.010363      0.003247
     -5.38414      1.07729     -4.61264         0.000837      0.007891      0.015230
     -5.05831     -0.74068     11.07338        -0.000326     -0.000231      0.005056
     -7.63553      0.16627      3.24010        -0.000232     -0.003712      0.003645
     -2.80692      0.17034      3.22064         0.002630     -0.003447      0.004191
     -6.20088     -4.52058      2.82822        -0.006970     -0.001323      0.004296
     -3.90015      1.77930     10.65848        -0.003321      0.001791     -0.003459
     -6.47738      2.68625      2.82520        -0.001268     -0.001071     -0.000597
     -1.64877      2.69032      2.80574         0.004527     -0.000534     -0.002503
     -7.67425      1.45084     -5.70264         0.001060      0.008248      0.001735
     -7.34842     -0.36714      9.98339        -0.001059      0.006531      0.000598
     -9.92564      0.53981      2.15010        -0.000821      0.001489     -0.003179
     -5.09703      0.54388      2.13064         0.001120     -0.000943     -0.001750
     -5.82556     -2.35922      1.72661        -0.003824     -0.004241     -0.002260
     -3.52483      3.94066      9.55686        -0.003086     -0.000706     -0.000356
     -6.10205      4.84762      1.72358         0.002326      0.005063      0.013652
     -3.24834     -3.26617      9.55989        -0.001732     -0.003286     -0.002337
     -8.14448     -3.20916      2.12361         0.000158     -0.004582     -0.001076
     -3.31587     -3.20509      2.10415        -0.000971      0.001526     -0.002379
     -8.42098      3.99767      2.12058        -0.006968      0.004410      0.005250
     -5.56726     -4.11611      9.95689         0.003432      0.000160     -0.001344
     -6.05821     -1.42924      4.32453         0.003536     -0.001931     -0.003569
     -1.22960     -1.42517      4.30507         0.003148      0.000372     -0.000612
     -6.33471      5.77759      4.32150        -0.002900      0.003993      0.004397
     -3.48099     -2.33620     12.15781         0.001723     -0.001557     -0.003403
     -8.40767     -1.07023      7.83318         0.006011      0.012567      0.004517
     -3.57906     -1.06616      7.81372         0.005879      0.004883      0.002480
     -6.15629     -0.15920     -0.01956         0.003232      0.000055     -0.002451
     -1.32768     -0.15513     -0.03902         0.000464      0.004016      0.002007
     -7.99864      1.86189     -3.34355         0.008309      0.004321     -0.000407
     -5.14492     -6.25190      4.49276        -0.023771     -0.000056      0.008048
    -10.25003      0.95086      4.50919        -0.008446     -0.001465     -0.000266
     -5.42142      0.95493      4.48973        -0.006882     -0.002008     -0.000367
     -7.75949     -5.41927      1.16740         0.001449      0.002607      0.003814
     -5.45876      0.88061      8.99765         0.001606      0.001843     -0.000867
     -8.03599      1.78756      1.16437        -0.003909     -0.007066      0.001389
     -3.20738      1.79163      1.14491         0.007123     -0.001201     -0.002336
     -6.63381     -3.90157      1.16941         0.005885      0.000323     -0.012908
     -4.33309      2.39831      8.99967         0.006589     -0.004624     -0.006592
     -6.91031      3.30527      1.16639         0.042819      0.029573     -0.099634
     -4.05659     -4.80852      9.00270        -0.004755      0.001500     -0.005590
     -4.64837      1.02605     -2.82934         0.032626     -0.058402     -0.024946
     -4.32254     -0.79193     12.85669         0.006339     -0.000323      0.004648
     -6.89976      0.11502      5.02341         0.000291      0.000408      0.005126
     -2.07115      0.11910      5.00395        -0.010791      0.000013      0.007209
     -9.25497     -6.39418      0.36975         0.003245     -0.004633     -0.011868
     -6.95424     -0.09431      8.20001        -0.001796     -0.010286     -0.007524
     -9.53146      0.81265      0.36673         0.001397      0.006712      0.001443
     -4.70285      0.81672      0.34727        -0.007737      0.010552      0.019868
     -5.76606      3.40564     -1.15751        -0.234176      0.411885      0.663170
     -2.91722     -4.69601      6.69394        -0.000031     -0.000015     -0.001197
     -8.02232      2.50675      6.71037         0.000314     -0.005437     -0.004645
     -3.19371      2.51082      6.69091         0.009495      0.002080     -0.000043
     -8.57897     -5.07910      3.40541        -0.029883      0.008566     -0.060488
     -3.75036     -5.07503      3.38595         0.012626     -0.001499     -0.007574
     -8.85547      2.12773      3.40238         0.004499     -0.002952     -0.006892
     -4.02686      2.13180      3.38292        -0.005879      0.000080     -0.003807
     -9.80909     -2.09819      6.56528         0.025175     -0.045258      0.023011
     -4.98048     -2.09412      6.54582        -0.021257     -0.004447      0.008540
     -7.55770     -1.18717     -1.28746        -0.008555     -0.005820      0.007921
     -5.25697      5.11271      6.54279         0.005908     -0.011417      0.003517
     -9.15929     -1.44987      2.95202         0.000463      0.011896      0.001085
     -4.33068     -1.44580      2.93256         0.001069      0.007044      0.000752
     -6.90791     -0.53885     -4.90072         0.002564     -0.012393     -0.015952
     -6.58207     -2.35682     10.78530        -0.001342     -0.008301     -0.018653
 -----------------------------------------------------------------------------------
    total drift:                                0.002113     -0.002503     -0.004942
```

## Frequencies at the wave vectors that the supercell holds, in THz

(−0.250, 0.500, 0.500): 1.73 2.35 2.60 2.66 2.79 3.05 3.46 3.62 3.85 4.02 4.38 4.51 4.74 4.99 5.12 5.44 5.64 5.74 5.86 6.19 6.30 6.53 6.93 7.10 7.33 7.46 7.60 7.95 8.17 8.58 8.71 8.87 9.13 9.32 9.68 9.90 10.08 10.29 10.44 10.68 10.87 10.98 11.39 11.57 11.88 12.12 12.31 12.57 12.73 13.06 13.23 13.48 13.92 14.36 14.55 15.11 15.34 15.76 16.09 16.53 17.53 17.84 18.14 18.76 19.38 20.16 20.45 21.71 22.58 25.15 26.13 27.44

(0.500, 0.000, 0.000): 2.01 2.31 2.60 2.74 3.00 3.07 3.19 3.57 3.65 4.06 4.20 4.64 4.90 5.16 5.31 5.58 5.87 6.00 6.06 6.19 6.56 6.64 6.94 7.19 7.27 7.53 7.72 7.85 8.11 8.42 8.61 8.78 9.00 9.08 9.46 9.60 9.75 10.18 10.40 10.62 10.72 11.12 11.57 11.73 11.88 12.19 12.45 12.54 12.87 13.21 13.52 13.79 13.91 14.45 14.54 15.23 15.36 15.70 16.05 16.55 17.17 17.61 18.19 18.88 19.40 19.57 21.03 21.51 22.81 24.95 25.96 27.24
